# A search for the first reaction for S4: Sr2HSN

Its self-consistent runs, the preliminary ones and those for corrections included. Energies and band edges depend on the cutoff and k-points, and different programs and functionals share no zero
| Program | Functional | Cutoff (eV) | Cell | Å³/atom | k-points | Energy (eV) | Pressure (GPa) | Largest force (eV/Å) |
| --- | --- | --- | --- | --- | --- | --- | --- | --- |
| VASP | r2scan+rvv10 (spin) | 500 | Sr1S1 | 27.654 | 10 | −32.35465 |  | 0.0000 |
| VASP | r2scan+rvv10 | 600 | Sr1S1 | 27.255 | 8 | −32.35205 | −0.009 | 0.0000 |
| VASP | r2scan+rvv10 | 600 | Sr1S1 | 27.255 | 20 | −32.35775 | −0.011 | 0.0000 |
| VASP | r2scan+rvv10 (spin) | 500 | Sr4H4N4 | 13.893 | 12 | −138.14850 |  | 0.1686 |
| VASP | r2scan+rvv10 | 600 | Sr4H4N4 | 13.649 | 10 | −138.18239 | −0.018 | 0.0148 |
| VASP | r2scan+rvv10 | 600 | Sr4H4N4 | 13.649 | 30 | −138.19137 | −0.021 | 0.0123 |
| VASP | r2scan+rvv10 (spin) | 500 | Ga1As1 | 22.824 | 10 | −26.09671 |  | 0.0000 |
| VASP | r2scan+rvv10 | 600 | Ga1As1 | 22.539 | 10 | −26.10162 | 0.023 | 0.0000 |
| VASP | r2scan+rvv10 | 600 | Ga1As1 | 22.539 | 22 | −26.15671 | −0.067 | 0.0000 |
| VASP | r2scan+rvv10 (spin) | 500 | Ga2As2 | 22.819 | 10 | −52.19203 |  | 0.0475 |
| VASP | r2scan+rvv10 | 600 | Ga2As2 | 22.532 | 10 | −52.20165 | −0.036 | 0.0053 |
| VASP | r2scan+rvv10 | 600 | Ga2As2 | 22.532 | 30 | −52.26411 | −0.039 | 0.0019 |
| VASP | r2scan+rvv10 (spin) | 500 | Ga8As8 | 21.123 | 4 | −206.73800 |  | 0.0696 |
| VASP | r2scan+rvv10 | 600 | Ga8As8 | 20.808 | 4 | −206.79068 | −0.033 | 0.0114 |
| VASP | r2scan+rvv10 | 600 | Ga8As8 | 20.808 | 15 | −206.88323 | −0.055 | 0.0315 |
| VASP | r2scan+rvv10 (spin) | 500 | Sr32As24 | 30.931 | 3 | −1045.24870 |  | 0.2262 |
| VASP | r2scan+rvv10 | 600 | Sr32As24 | 30.369 | 3 | −1045.35168 | −0.011 | 0.0162 |
| VASP | r2scan+rvv10 | 600 | Sr32As24 | 30.369 | 8 | −1045.38013 | −0.004 | 0.0166 |
| VASP | r2scan+rvv10 (spin) | 500 | Ga2N2 | 11.370 | 21 | −42.67205 |  | 0.0052 |
| VASP | r2scan+rvv10 | 600 | Ga2N2 | 11.346 | 10 | −42.66970 | 0.031 | 0.0005 |
| VASP | r2scan+rvv10 | 600 | Ga2N2 | 11.346 | 56 | −42.68693 | 0.073 | 0.0016 |
| VASP | r2scan+rvv10 (spin) | 500 | Sr10H2As6 | 27.580 | 4 | −311.16990 |  | 0.0994 |
| VASP | r2scan+rvv10 | 600 | Sr10H2As6 | 27.083 | 4 | −311.20447 | −0.022 | 0.0088 |
| VASP | r2scan+rvv10 | 600 | Sr10H2As6 | 27.083 | 12 | −311.22096 | −0.012 | 0.0066 |
| VASP | r2scan+rvv10 (spin) | 500 | Sr2H8N4 | 11.722 | 8 | −111.57019 |  | 0.1142 |
| VASP | r2scan+rvv10 | 600 | Sr2H8N4 | 11.521 | 5 | −111.62005 | 0.017 | 0.0044 |
| VASP | r2scan+rvv10 | 600 | Sr2H8N4 | 11.521 | 20 | −111.62368 | −0.123 | 0.0063 |
| VASP | r2scan+rvv10 (spin) | 500 | Sr8As5S1 | 29.859 | 5 | −256.77652 |  | 0.1183 |
| VASP | r2scan+rvv10 | 600 | Sr8As5S1 | 29.314 | 6 | −256.74563 | −0.033 | 0.0114 |
| VASP | r2scan+rvv10 | 600 | Sr8As5S1 | 29.314 | 20 | −256.76119 | −0.013 | 0.0131 |
| VASP | r2scan+rvv10 (spin) | 500 | Sr10As8 | 30.088 | 8 | −334.38272 |  | 0.0863 |
| VASP | r2scan+rvv10 | 600 | Sr10As8 | 29.552 | 8 | −334.41997 | 0.014 | 0.0110 |
| VASP | r2scan+rvv10 | 600 | Sr10As8 | 29.552 | 12 | −334.42211 | 0.012 | 0.0111 |
| VASP | r2scan+rvv10 (spin) | 500 | Sr4H16N8 | 11.622 | 8 | −223.18995 |  | 0.1249 |
| VASP | r2scan+rvv10 | 600 | Sr4H16N8 | 11.266 | 6 | −223.31388 | −0.005 | 0.0240 |
| VASP | r2scan+rvv10 | 600 | Sr4H16N8 | 11.266 | 24 | −223.32096 | −0.147 | 0.0217 |
